# A search for the first decomposition for F2-1: Cs8Sr2Mn2HgPb3Br24

Its self-consistent runs, the preliminary ones and those for corrections included. Energies and band edges depend on the cutoff and k-points, and different programs and functionals share no zero
| Program | Functional | Cutoff (eV) | Cell | Å³/atom | k-points | Energy (eV) | Pressure (GPa) | Largest force (eV/Å) |
| --- | --- | --- | --- | --- | --- | --- | --- | --- |
| VASP | r2scan+rvv10 (spin) | 500 | Cs14Hg6Br26 | 41.017 | 2 | −1067.75777 |  | 0.0660 |
| VASP | r2scan+rvv10 | 600 | Cs14Hg6Br26 | 38.597 | 2 | −1068.10421 | 0.024 | 0.0049 |
| VASP | r2scan+rvv10 | 600 | Cs14Hg6Br26 | 38.597 | 6 | −1068.10812 | 0.038 | 0.0046 |
| VASP | r2scan+rvv10 (spin) | 500 | Cs6Hg6Br18 | 38.167 | 4 | −720.22051 |  | 0.0595 |
| VASP | r2scan+rvv10 | 600 | Cs6Hg6Br18 | 36.256 | 3 | −720.37319 | 0.025 | 0.0071 |
| VASP | r2scan+rvv10 | 600 | Cs6Hg6Br18 | 36.256 | 9 | −720.43742 | −0.017 | 0.0171 |
| VASP | r2scan+rvv10 (spin) | 500 | Cs2Mn2Br6 | 33.256 | 6 | −179.16561 |  | 0.0202 |
| VASP | r2scan+rvv10 (spin) | 600 | Cs2Mn2Br6 | 32.061 | 4 | −179.17616 | 0.027 | 0.0009 |
| VASP | r2scan+rvv10 (spin) | 500 | Cs2Mn2Br6 | 32.061 | 6 | −179.26619 |  | 0.0137 |
| VASP | r2scan+rvv10 (spin) | 500 | Cs2Mn2Br6 | 32.061 | 6 | −179.19415 |  | 0.0083 |
| VASP | r2scan+rvv10 (spin) | 500 | Cs4Mn4Br12 | 32.061 | 12 | −358.47068 |  | 0.1271 |
| VASP | r2scan+rvv10 (spin) | 500 | Cs2Mn2Br6 | 32.061 | 12 | −179.19605 |  | 0.0068 |
| VASP | r2scan+rvv10 (spin) | 600 | Cs2Mn2Br6 | 32.061 | 12 | −179.28892 | −0.206 | 0.0090 |
| VASP | r2scan+rvv10 (spin) | 500 | Cs4Pb4Br12 | 38.512 | 5 | −513.87940 |  | 0.0308 |
| VASP | r2scan+rvv10 | 600 | Cs4Pb4Br12 | 36.936 | 4 | −513.97778 | 0.017 | 0.0114 |
| VASP | r2scan+rvv10 | 600 | Cs4Pb4Br12 | 36.936 | 14 | −513.96605 | 0.038 | 0.0125 |
| VASP | r2scan+rvv10 (spin) | 500 | Sr8Cs4Br20 | 34.530 | 5 | −598.33726 |  | 0.0322 |
| VASP | r2scan+rvv10 | 600 | Sr8Cs4Br20 | 33.548 | 3 | −598.40547 | 0.010 | 0.0053 |
| VASP | r2scan+rvv10 | 600 | Sr8Cs4Br20 | 33.548 | 10 | −598.41346 | 0.011 | 0.0057 |
| VASP | r2scan+rvv10 (spin) | 500 | Hg2Br2 | 32.051 | 9 | −125.42944 |  | 0.0272 |
| VASP | r2scan+rvv10 | 600 | Hg2Br2 | 30.108 | 8 | −125.47382 | −0.032 | 0.0014 |
| VASP | r2scan+rvv10 | 600 | Hg2Br2 | 30.108 | 27 | −125.48455 | 0.007 | 0.0248 |
| VASP | r2scan+rvv10 (spin) | 500 | Br6Hg2 | 37.737 | 8 | −178.49584 |  | 0.0646 |
| VASP | r2scan+rvv10 | 600 | Br6Hg2 | 31.897 | 6 | −178.70268 | 0.019 | 0.0160 |
| VASP | r2scan+rvv10 | 600 | Br6Hg2 | 31.862 | 7 | −178.70517 | 0.012 | 0.0024 |
| VASP | r2scan+rvv10 | 600 | Br6Hg2 | 31.862 | 25 | −178.70590 | 0.035 | 0.0173 |
| VASP | r2scan+rvv10 (spin) | 500 | Hg2Br4 | 34.572 | 9 | −152.83681 |  | 0.0221 |
| VASP | r2scan+rvv10 | 600 | Hg2Br4 | 32.119 | 7 | −152.87808 | 0.015 | 0.0023 |
| VASP | r2scan+rvv10 | 600 | Hg2Br4 | 32.090 | 7 | −152.87812 | 0.002 | 0.0008 |
| VASP | r2scan+rvv10 | 600 | Hg2Br4 | 32.090 | 32 | −152.90249 | −0.039 | 0.0151 |
| VASP | r2scan+rvv10 (spin) | 500 | Hg4Br8 | 33.895 | 6 | −305.51855 |  | 0.0438 |
| VASP | r2scan+rvv10 | 600 | Hg4Br8 | 31.787 | 5 | −305.57302 | 0.022 | 0.0022 |
| VASP | r2scan+rvv10 | 600 | Hg4Br8 | 31.787 | 18 | −305.64029 | −0.061 | 0.0117 |
| VASP | r2scan+rvv10 (spin) | 500 | Hg3Br6 | 32.719 | 6 | −228.98248 |  | 0.0693 |
| VASP | r2scan+rvv10 | 600 | Hg3Br6 | 29.566 | 4 | −229.13792 | −0.016 | 0.0068 |
| VASP | r2scan+rvv10 | 600 | Hg3Br6 | 29.518 | 4 | −229.13800 | −0.003 | 0.0028 |
| VASP | r2scan+rvv10 | 600 | Hg3Br6 | 29.518 | 20 | −229.15364 | 0.023 | 0.0036 |
| VASP | r2scan+rvv10 (spin) | 500 | Cs8Pb2Br12 | 43.592 | 4 | −517.57995 |  | 0.0285 |
| VASP | r2scan+rvv10 | 600 | Cs8Pb2Br12 | 41.867 | 2 | −517.64589 | 0.032 | 0.0144 |
| VASP | r2scan+rvv10 | 600 | Cs8Pb2Br12 | 41.867 | 6 | −517.65095 | 0.034 | 0.0139 |
| VASP | r2scan+rvv10 (spin) | 500 | Cs6Mn2Br10 | 40.163 | 4 | −352.78245 |  | 0.0141 |
| VASP | r2scan+rvv10 (spin) | 600 | Cs6Mn2Br10 | 38.404 | 3 | −352.85669 | 0.008 | 0.0009 |
| VASP | r2scan+rvv10 (spin) | 500 | Cs6Mn2Br10 | 38.404 | 4 | −352.84228 |  | 0.0036 |
| VASP | r2scan+rvv10 (spin) | 500 | Cs6Mn2Br10 | 38.404 | 4 | −352.84185 |  | 0.0021 |
| VASP | r2scan+rvv10 (spin) | 500 | Cs12Mn4Br20 | 38.404 | 3 | −705.68331 |  | 0.0018 |
| VASP | r2scan+rvv10 (spin) | 600 | Cs6Mn2Br10 | 38.404 | 8 | −352.86246 | 0.000 | 0.0008 |
| VASP | r2scan+rvv10 (spin) | 500 | Cs2Pb4Br10 | 35.542 | 5 | −426.89856 |  | 0.0271 |
| VASP | r2scan+rvv10 | 600 | Cs2Pb4Br10 | 33.509 | 3 | −427.00223 | 0.027 | 0.0020 |
| VASP | r2scan+rvv10 | 600 | Cs2Pb4Br10 | 33.509 | 9 | −427.00117 | 0.036 | 0.0039 |
